# A molecule's splitting by DFT for S1: Mg3TeI10

Its self-consistent runs, the preliminary ones and those for corrections included. Energies and band edges depend on the cutoff and k-points, and different programs and functionals share no zero. A gap that is reported also takes in k-points off these meshes
| Program | Functional | Cutoff (eV) | Cell | Å³/atom | k-points | Energy (eV) | Band edges on its mesh (eV) | Pressure (GPa) | Largest force (eV/Å) |
| --- | --- | --- | --- | --- | --- | --- | --- | --- | --- |
| Our DFT code | r2scan | 500 | Mg6Te2I20 | 37.152 | 7 | −176131.84652 | 4.6067 6.7232 | 0.621 | 0.0451 |
| Our DFT code | r2scan | 500 | Mg6Te2I20 | 37.152 | 7 | −176131.84950 | 4.5951 6.7371 | 0.666 | 0.0019 |
| Our DFT code | r2scan | 500 | Mg6Te2I20 | 37.152 | 26 | −176131.84875 | 4.5949 6.7346 | 0.667 | 0.0020 |
| Our DFT code | r2scan | 500 | I20Mg6Te2 | 86.919 | 4 | −176130.41509 | −1.7685 0.4578 | 0.098 | 0.0088 |
| Our DFT code | r2scan | 500 | H2 | 975.000 | 1 | −31.89133 | −10.8017 0.0955 | 0.000 | 0.0074 |
| Our DFT code | r2scan | 500 | I20Mg6Te2H2 | 81.124 | 4 | −176159.36345 | −1.2172 0.5597 | 0.035 | 0.4223 |
| Our DFT code | r2scan | 500 | I20Mg6Te2 | 86.919 | 4 | −176130.41509 | −1.7686 0.4577 | 0.098 | 0.0087 |
| Our DFT code | r2scan | 500 | I20Mg6Te2H2 | 81.124 | 4 | −176159.42655 | −1.1014 0.6039 | 0.055 | 0.3823 |
| Our DFT code | r2scan | 500 | I20Mg6Te2H2 | 81.124 | 4 | −176159.43076 | −1.0765 0.6152 | 0.060 | 0.4004 |
| Our DFT code | r2scan | 500 | I20Mg6Te2H2 | 81.124 | 4 | −176159.43284 | −1.0822 0.6008 | 0.053 | 0.3995 |
| Our DFT code | r2scan | 500 | I20Mg6Te2H2 | 81.124 | 4 | −176159.43520 | −1.0860 0.5984 | 0.055 | 0.3991 |
| Our DFT code | r2scan | 500 | I20Mg6Te2H2 | 81.124 | 4 | −176159.43886 | −1.0808 0.6004 | 0.051 | 0.3995 |
| Our DFT code | r2scan | 500 | I20Mg6Te2H2 | 81.124 | 4 | −176159.43903 | −1.1139 0.6226 | 0.050 | 0.3950 |
| Our DFT code | r2scan | 500 | I20Mg6Te2H2 | 81.124 | 4 | −176159.43966 | −1.0852 0.6391 | 0.065 | 0.4008 |
| Our DFT code | r2scan | 500 | I20Mg6Te2H2 | 81.124 | 4 | −176159.44289 | −1.1020 0.6364 | 0.054 | 0.3966 |
| Our DFT code | r2scan | 500 | I20Mg6Te2H2 | 81.124 | 4 | −176159.44462 | −1.1018 0.6400 | 0.052 | 0.3967 |
| Our DFT code | r2scan | 500 | I20Mg6Te2H2 | 81.124 | 4 | −176159.44627 | −1.1019 0.6477 | 0.053 | 0.3976 |
| Our DFT code | r2scan | 500 | I20Mg6Te2H2 | 81.124 | 4 | −176159.44749 | −1.0988 0.6480 | 0.056 | 0.3974 |
| Our DFT code | r2scan | 500 | I20Mg6Te2H2 | 81.124 | 4 | −176159.54364 | −0.9715 0.5272 | 0.066 | 0.9257 |
| Our DFT code | r2scan | 500 | I20Mg6Te2H2 | 81.124 | 4 | −176162.30287 | −1.7507 0.4677 | 0.105 | 0.1908 |
| Our DFT code | r2scan | 500 | I20Mg6Te2H2 | 81.124 | 4 | −176162.30650 | −1.7503 0.4732 | 0.108 | 0.1663 |
| Our DFT code | r2scan | 500 | I20Mg6Te2H2 | 81.124 | 4 | −176162.29410 | −1.7535 0.4716 | 0.107 | 0.3952 |
| Our DFT code | r2scan | 500 | I20Mg6Te2H2 | 81.124 | 4 | −176162.30535 | −1.7502 0.4721 | 0.093 | 0.6022 |
| Our DFT code | r2scan | 500 | I20Mg6Te2H2 | 81.124 | 4 | −176162.35093 | −1.7386 0.4794 | 0.100 | 0.0502 |
| Our DFT code | r2scan | 500 | I20Mg6Te2H2 | 81.124 | 4 | −176161.08789 | −0.7860 0.5317 | 0.077 | 0.8480 |
| Our DFT code | r2scan | 500 | I20Mg6Te2H2 | 81.124 | 6 | −176159.44746 | −1.0987 0.6216 | 0.055 | 0.3975 |
| Our DFT code | r2scan | 500 | I20Mg6Te2 | 86.919 | 6 | −176130.41501 | −1.7685 0.4336 | 0.098 | 0.0087 |
| Our DFT code | r2scan | 500 | I20Mg6Te2 | 86.919 | 4 | −176130.41509 | −1.7683 0.4583 | 0.098 | 0.0119 |
| Our DFT code | r2scan | 500 | I20Mg6Te2H2 | 81.124 | 6 | −176161.08723 | −0.7859 0.5280 | 0.078 | 0.8491 |
